# HSE06 under pressure for S26: BeCr2Pt2F12

Its self-consistent runs, the preliminary ones and those for corrections included. Energies and band edges depend on the cutoff and k-points, and different programs and functionals share no zero. A gap that is reported also takes in k-points off these meshes
| Program | Functional | Cutoff (eV) | Cell | Å³/atom | k-points | Energy (eV) | Band edges on its mesh (eV) | Pressure (GPa) | Largest force (eV/Å) |
| --- | --- | --- | --- | --- | --- | --- | --- | --- | --- |
| Our DFT code | r2scan+rvv10 (spin) | 500 | Be2Pt4Cr4F24 | 13.040 | 50 | −83287.92763 | 5.6173 7.0278 | −0.033 | 0.0021 |
| Our DFT code | r2scan+rvv10 (spin) | 500 | Be2Pt4Cr4F24 | 13.171 | 50 | −83287.90966 | 5.5001 6.8449 | −0.506 | 0.0019 |
| Our DFT code | r2scan+rvv10 (spin) | 500 | Be2Pt4Cr4F24 | 13.171 | 50 | −83287.90795 | 5.4979 6.8807 | −0.530 | 0.0023 |
| Our DFT code | r2scan+rvv10 (spin) | 500 | Be2Pt4Cr4F24 | 13.171 | 50 | −83287.91403 | 5.4515 6.9026 | −0.442 | 0.0015 |
| Our DFT code | r2scan+rvv10 (spin) | 500 | Be2Pt4Cr4F24 | 13.040 | 50 | −83287.92272 | 5.6224 7.0345 | 0.053 | 0.0009 |
| Our DFT code | r2scan+rvv10 (spin) | 500 | Be2Pt4Cr4F24 | 12.782 | 50 | −83287.90303 | 5.8942 7.3272 | 0.919 | 0.0003 |
| Our DFT code | r2scan+rvv10 (spin) | 500 | Be2Pt4Cr4F24 | 13.304 | 50 | −83287.90228 | 5.3468 6.7329 | −0.881 | 0.0013 |
| Our DFT code | r2scan+rvv10 (spin) | 500 | Be2Pt4Cr4F24 | 12.782 | 50 | −83287.90312 | 5.8941 7.3274 | 0.922 | 0.0012 |
| Our DFT code | r2scan+rvv10 (spin) | 500 | Be2Pt4Cr4F24 | 13.304 | 50 | −83287.90222 | 5.3469 6.7328 | −0.885 | 0.0012 |
| Our DFT code | hse06 (spin) | 500 | Be2Pt4Cr4F24 | 13.040 | 8 | −83200.75283 | 4.9147 7.7844 |  |  |
| Our DFT code | r2scan+rvv10 (spin) | 500 | Be2Pt4Cr4F24 | 12.782 | 50 | −83287.90312 | 5.8941 7.3273 |  |  |
| Our DFT code | r2scan+rvv10 (spin) | 500 | Be2Pt4Cr4F24 | 13.040 | 50 | −83287.92763 | 5.6173 7.0278 |  |  |
| Our DFT code | r2scan+rvv10 (spin) | 500 | Be2Pt4Cr4F24 | 13.304 | 50 | −83287.90222 | 5.3469 6.7328 |  |  |
| Our DFT code | hse06 (spin) | 500 | Be2Pt4Cr4F24 | 12.782 | 8 | −83200.58007 | 5.1982 8.0947 |  |  |
| Our DFT code | hse06 (spin) | 500 | Be2Pt4Cr4F24 | 13.040 | 8 | −83200.76677 | 4.9191 7.7922 |  |  |
| Our DFT code | hse06 (spin) | 500 | Be2Pt4Cr4F24 | 13.304 | 8 | −83200.90269 | 4.6463 7.4940 |  |  |
